# A search for the first reaction for F1-1: ErCrInO5

Its self-consistent runs, the preliminary ones and those for corrections included. Energies and band edges depend on the cutoff and k-points, and different programs and functionals share no zero
| Program | Functional | Cutoff (eV) | Cell | Å³/atom | k-points | Energy (eV) | Pressure (GPa) | Largest force (eV/Å) |
| --- | --- | --- | --- | --- | --- | --- | --- | --- |
| VASP | r2scan+rvv10 (spin) | 500 | In16O24 | 13.093 | 4 | −570.43758 |  | 0.0326 |
| VASP | r2scan+rvv10 | 600 | In16O24 | 13.003 | 3 | −570.41631 | 0.024 | 0.0049 |
| VASP | r2scan+rvv10 | 600 | In16O24 | 13.003 | 8 | −570.43170 | 0.063 | 0.0039 |
| VASP | r2scan+rvv10 (spin, 4f in the core) | 500 | Er4Cr4O14 | 10.972 | 4 | −348.69505 |  | 0.2325 |
| VASP | r2scan+rvv10 (spin, 4f in the core) | 600 | Er4Cr4O14 | 10.832 | 4 | −348.82503 | 0.061 | 0.0129 |
| VASP | r2scan+rvv10 (4f in the core) | 500 | Er4Cr4O14 | 10.832 | 8 | −343.47615 |  | 0.4361 |
| VASP | r2scan+rvv10 (spin, 4f in the core) | 500 | Er4Cr4O14 | 10.832 | 8 | −348.72397 |  | 0.0287 |
| VASP | r2scan+rvv10 (spin, 4f in the core) | 500 | Er4Cr4O14 | 10.832 | 13 | −348.20006 |  | 0.1781 |
| VASP | r2scan+rvv10 (spin, 4f in the core) | 500 | Er4Cr4O14 | 12.361 | 8 | −346.14394 |  | 0.2196 |
| VASP | r2scan+rvv10 (spin, 4f in the core) | 500 | Er4Cr4O14 | 12.361 | 13 | −345.67399 |  | 0.4276 |
| VASP | r2scan+rvv10 (spin, 4f in the core) | 600 | Er4Cr4O14 | 10.832 | 16 | −348.80153 | 0.138 | 0.0187 |
| VASP | r2scan+rvv10 (spin, 4f in the core) | 500 | Er2Cr2O6 | 11.225 | 10 | −166.78318 |  | 0.6655 |
| VASP | r2scan+rvv10 (spin, 4f in the core) | 600 | Er2Cr2O6 | 10.680 | 6 | −167.21191 | −0.030 | 0.0033 |
| VASP | r2scan+rvv10 (spin, 4f in the core) | 600 | Er2Cr2O6 | 10.680 | 6 | −167.21218 | 0.023 | 0.0019 |
| VASP | r2scan+rvv10 (4f in the core) | 500 | Er2Cr2O6 | 10.680 | 10 | −162.84356 |  | 0.3252 |
| VASP | r2scan+rvv10 (spin, 4f in the core) | 500 | Er2Cr2O6 | 10.680 | 10 | −167.18269 |  | 0.0101 |
| VASP | r2scan+rvv10 (spin, 4f in the core) | 500 | Er2Cr2O6 | 10.680 | 10 | −167.29046 |  | 0.0760 |
| VASP | r2scan+rvv10 (spin, 4f in the core) | 500 | Er4Cr4O12 | 10.680 | 16 | −334.44068 |  | 0.1116 |
| VASP | r2scan+rvv10 (spin, 4f in the core) | 500 | Er2Cr2O6 | 10.680 | 13 | −167.18131 |  | 0.0096 |
| VASP | r2scan+rvv10 (spin, 4f in the core) | 500 | Er4Cr4O12 | 10.680 | 16 | −334.51195 |  | 0.0989 |
| VASP | r2scan+rvv10 (spin, 4f in the core) | 500 | Er4Cr4O12 | 10.680 | 5 | −334.47921 |  | 0.1431 |
| VASP | r2scan+rvv10 (spin, 4f in the core) | 600 | Er2Cr2O6 | 10.680 | 32 | −167.32295 | −0.768 | 0.0903 |
| VASP | r2scan+rvv10 (spin) | 500 | Cr1Pt1O2 | 11.250 | 14 | −85.82101 |  | 0.0115 |
| VASP | r2scan+rvv10 (spin) | 600 | Cr1Pt1O2 | 11.104 | 28 | −85.85116 | 0.117 | 0.0134 |
| VASP | r2scan+rvv10 | 500 | Cr1Pt1O2 | 11.104 | 49 | −83.78724 |  | 0.4618 |
| VASP | r2scan+rvv10 (spin) | 500 | Cr1Pt1O2 | 11.104 | 49 | −85.84500 |  | 0.0281 |
| VASP | r2scan+rvv10 (spin) | 500 | Cr1Pt1O2 | 11.104 | 49 | −85.84500 |  | 0.0254 |
| VASP | r2scan+rvv10 (spin) | 500 | Cr2Pt2O4 | 11.104 | 67 | −171.74428 |  | 0.2096 |
| VASP | r2scan+rvv10 (spin) | 500 | Cr2Pt2O4 | 11.104 | 67 | −171.74427 |  | 0.2117 |
| VASP | r2scan+rvv10 (spin) | 500 | Cr2Pt2O4 | 11.104 | 24 | −171.73183 |  | 0.0048 |
| VASP | r2scan+rvv10 (spin) | 500 | Cr1Pt1O2 | 11.104 | 48 | −85.86186 |  | 0.0333 |
| VASP | r2scan+rvv10 (spin) | 500 | Cr2Pt2O4 | 11.104 | 57 | −171.79042 |  | 0.2215 |
| VASP | r2scan+rvv10 (spin) | 600 | Cr2Pt2O4 | 10.969 | 36 | −171.86570 | 0.194 | 0.0076 |
| VASP | r2scan+rvv10 (spin) | 600 | Cr2Pt2O4 | 10.980 | 33 | −171.84575 | −0.024 | 0.0012 |
| VASP | r2scan+rvv10 (spin) | 600 | Cr2Pt2O4 | 10.969 | 422 | −171.87191 | 0.248 | 0.0211 |
| VASP | r2scan+rvv10 (spin) | 600 | Cr2Pt2O4 | 10.980 | 436 | −171.87270 | 0.163 | 0.0365 |
| VASP | r2scan+rvv10 (spin, 4f in the core) | 500 | Er4Pt4O14 | 11.836 | 4 | −470.93940 |  | 0.0943 |
| VASP | r2scan+rvv10 (4f in the core) | 600 | Er4Pt4O14 | 11.688 | 3 | −470.97788 | 0.092 | 0.0069 |
| VASP | r2scan+rvv10 (4f in the core) | 600 | Er4Pt4O14 | 11.688 | 10 | −470.98167 | 0.094 | 0.0073 |
| VASP | r2scan+rvv10 (spin) | 500 | Cr4O6 | 9.773 | 13 | −125.14555 |  | 0.0436 |
| VASP | r2scan+rvv10 (spin) | 600 | Cr4O6 | 9.686 | 10 | −125.20748 | 0.102 | 0.0005 |
| VASP | r2scan+rvv10 | 500 | Cr4O6 | 9.686 | 13 | −117.00098 |  | 1.2994 |
| VASP | r2scan+rvv10 (spin) | 500 | Cr4O6 | 9.686 | 13 | −125.14691 |  | 0.0029 |
| VASP | r2scan+rvv10 (spin) | 500 | Cr4O6 | 9.686 | 13 | −125.13954 |  | 0.4577 |
| VASP | r2scan+rvv10 (spin) | 500 | Cr4O6 | 9.686 | 13 | −125.25606 |  | 0.2017 |
| VASP | r2scan+rvv10 (spin) | 500 | Cr4O6 | 9.686 | 13 | −125.39213 |  | 0.3998 |
| VASP | r2scan+rvv10 (spin) | 500 | Cr8O12 | 9.686 | 16 | −250.62409 |  | 0.5019 |
| VASP | r2scan+rvv10 (spin) | 600 | Cr4O6 | 9.569 | 10 | −125.51719 | 0.011 | 0.0075 |
| VASP | r2scan+rvv10 (spin) | 600 | Cr8O12 | 9.587 | 8 | −250.88161 | 0.010 | 0.0080 |
| VASP | r2scan+rvv10 (spin) | 500 | Pt8In1 | 15.736 | 9 | −432.45512 |  | 0.1112 |
| VASP | r2scan+rvv10 | 600 | Pt8In1 | 15.533 | 15 | −432.58782 | 0.020 | 0.0006 |
| VASP | r2scan+rvv10 (spin) | 500 | Pt8In1 | 15.533 | 26 | −432.43112 |  | 0.0554 |
| VASP | r2scan+rvv10 | 500 | Pt8In1 | 15.533 | 26 | −432.43112 |  | 0.0587 |
| VASP | r2scan+rvv10 | 600 | Pt8In1 | 15.533 | 42 | −432.46602 | −0.147 | 0.1016 |
